# Phonons of CuCl2 in DFT: Mn2Zn3Cu2Ni2Cl18

Calculated with VASP (r²SCAN+rVV10) and phonopy.

## The displacements

| Run | Atom | Displacement (Å) | Energy above the undisplaced cell (meV) | Restoring force over displacement (eV/Å²) | Electronic steps |
| --- | --- | --- | --- | --- | --- |
| 1 | Cl 1 | −0.0005 −0.0164 −0.0114 | 1.53 | 7.304 | 19 |
| 2 | Cl 1 | −0.0173 0.0000 0.0100 | 0.40 | 1.699 | 19 |
| 3 | Cu 31 | −0.0005 −0.0164 −0.0114 | 2.34 | 10.986 | 22 |
| 4 | Cu 31 | −0.0173 0.0000 0.0100 | 0.35 | 1.556 | 20 |
| 5 | Cl 1 | 0.0005 0.0164 0.0114 | 1.50 | 6.830 | 23 |
| 6 | Cl 1 | 0.0173 −0.0000 −0.0100 | 0.39 | 1.795 | 23 |
| 7 | Cu 31 | 0.0005 0.0164 0.0114 | 2.29 | 11.020 | 20 |
| 8 | Cu 31 | 0.0173 −0.0000 −0.0100 | 0.35 | 1.552 | 23 |

## The run that the report quotes

```
DAV:  16    -0.365796021994E+03    0.11005E-03   -0.25985E-04 11824   0.104E-01    0.118E-01
DAV:  17    -0.365796109267E+03   -0.87273E-04   -0.72094E-04 11328   0.741E-02    0.511E-02
DAV:  18    -0.365796193811E+03   -0.84544E-04   -0.93798E-05 11728   0.425E-02    0.262E-02
DAV:  19    -0.365796184290E+03    0.95211E-05   -0.12237E-05  9352   0.160E-02    0.129E-02
DAV:  20    -0.365796182877E+03    0.14128E-05   -0.99175E-07  4832   0.455E-03    0.105E-02
DAV:  21    -0.365796177123E+03    0.57539E-05   -0.25778E-06  5784   0.827E-03    0.380E-03
DAV:  22    -0.365796176551E+03    0.57180E-06   -0.25701E-06  4744   0.650E-03
   1 F= -.36579618E+03 E0= -.36579618E+03  d E =-.828684E-17  mag=    15.0000
```

```
  FREE ENERGIE OF THE ION-ELECTRON SYSTEM (eV)
  ---------------------------------------------------
  free  energy   TOTEN  =      -365.79617655 eV

  energy  without entropy=     -365.79617655  energy(sigma->0) =     -365.79617655
 POSITION                                       TOTAL-FORCE (eV/Angst)
 -----------------------------------------------------------------------------------
     -0.77132     -8.25062      4.20972         0.004364     -0.021783      0.003238
     -1.02814     -3.30025     -1.50509         0.000246      0.000886     -0.000979
     -1.02814     -6.60050     -1.50509         0.001290      0.000229      0.001545
     -1.02814     -9.90075     -1.50509         0.001728      0.003923      0.001537
     -1.02814    -13.20099     -1.50509        -0.023474     -0.056765     -0.054448
     -4.13586     -6.60050      4.19225        -0.000485     -0.002367     -0.000900
     -4.13586     -9.90075      4.19225         0.002875      0.001348      0.000206
     -4.13586    -13.20099      4.19225         0.001166      0.000599     -0.000302
     -4.39269     -8.25062     -1.52255         0.000993      0.000231     -0.000021
     -4.13586     -3.30025      4.19225        -0.000311      0.000558     -0.000088
     -7.50040     -4.95037      4.17479         0.000736      0.000589      0.000093
     -7.50040     -8.25062      4.17479         0.001252      0.000095     -0.000658
     -7.50040    -11.55087      4.17479         0.002441      0.000126     -0.000433
     -7.50040    -14.85112      4.17479         0.001557     -0.001614      0.000617
     -7.50040     -1.65013      4.17479         0.000511      0.000809      0.001058
     -2.33640     -8.25062      1.48762        -0.029232     -0.063773     -0.059407
     -2.33640    -11.55087      1.48762        -0.000496      0.002985      0.000466
     -2.33640    -14.85111      1.48762        -0.000931      0.000272     -0.000475
     -2.33640     -1.65012      1.48762        -0.002008      0.001915     -0.002064
     -2.33640     -4.95037      1.48762         0.001939     -0.021387      0.003130
     -5.70094     -6.60049      1.47016        -0.000678     -0.001613     -0.001412
     -5.70094     -9.90074      1.47016         0.000200      0.001085     -0.001529
     -5.70094    -13.20099      1.47016        -0.000874      0.000504     -0.000103
     -5.44411     -8.25062      7.18496        -0.001387      0.000225      0.000646
     -5.70094     -3.30025      1.47016        -0.001753     -0.000081     -0.000027
     -8.80866    -13.20099      7.16750        -0.001129      0.000648      0.000533
     -9.06548     -8.25062      1.45270        -0.000947      0.000240      0.000257
     -8.80866     -3.30025      7.16750         0.000624      0.000414     -0.000859
     -8.80866     -6.60049      7.16750        -0.002702     -0.002323     -0.002925
     -8.80866     -9.90074      7.16750        -0.002572      0.001511     -0.001181
     -1.55437     -6.61693      2.83729         0.047024      0.201365      0.093192
     -1.55386     -9.90074      2.84867         0.002953     -0.023541      0.005667
     -1.55386    -13.20099      2.84867         0.000197     -0.003961     -0.000051
     -1.81069     -8.25062     -2.86613         0.000183     -0.002038     -0.000080
     -1.55386     -3.30025      2.84867         0.003013     -0.018825      0.005696
     -4.91840     -4.95037      2.83121         0.003763     -0.002136      0.000510
     -4.91840     -8.25062      2.83121        -0.006308      0.002111      0.004292
     -4.91840    -11.55087      2.83121        -0.001263      0.000822      0.000377
     -4.91840    -14.85112      2.83121         0.000039      0.002649     -0.000228
     -4.91840     -1.65012      2.83121         0.000861     -0.003693      0.000051
     -8.28294     -3.30025      2.81374         0.000745      0.000646      0.000049
     -8.28294     -6.60050      2.81374        -0.000060      0.002648     -0.000208
     -8.28294     -9.90074      2.81374        -0.001352     -0.003515      0.000413
     -8.28294    -13.20099      2.81374        -0.006370      0.000167      0.004283
     -8.02611     -8.25062      8.52855         0.003634     -0.000183      0.000523
 -----------------------------------------------------------------------------------
    total drift:                                0.000115     -0.000835      0.000240
```

## Frequencies at the wave vectors that the supercell holds, in THz

(0.000, 0.333, 0.000): 1.47 1.54 2.26 3.33 5.11 5.16 8.39 8.59 9.32

(0.200, −0.267, 0.400): 1.64 1.84 2.67 3.54 3.92 6.23 8.20 8.88 9.21

(−0.200, −0.400, −0.400): 1.97 2.32 3.01 3.86 5.08 6.12 8.33 8.84 9.21

(0.400, −0.200, −0.200): 2.07 2.65 3.28 3.49 5.27 6.00 8.32 8.82 9.74

(−0.400, −0.467, 0.200): 2.11 3.06 3.51 3.90 5.32 6.04 8.35 8.87 9.58
